# Thermal expansion and heat capacity: Sr2HSN, polymorph S8

The nominal charges in Sr2HSN are Sr +2, H +1, S -2 and N -3.

Thermal expansion and heat capacity of polymorph S8, from harmonic phonons in the learned potential
| At 300 K | Value | Error bar | The bar covers |
| --- | --- | --- | --- |
| Volume expansion, first order (10⁻⁶/K) | 37.8 | ±2.7 | supercell, mesh and strain; the two theories |
| Volume expansion, quasi-harmonic over volume (10⁻⁶/K) | 40.5 | ±2.8 | the two theories; the fit's range |
| Grüneisen parameter, αBV/Cv | 1.14 | ±0.08 | supercell, mesh and strain; the two theories |
| Cp (J/(K mol of atoms)) | 20.43 | ±0.04 | supercell, mesh and strain; the expansion's bar |
| Vibrational entropy (J/(K mol of atoms)) | 25.86 | ±0.02 | supercell, mesh and strain |
| Static bulk modulus (GPa) | 52.5 | ±0.1 | supercell, mesh and strain |
| Bulk modulus, quasi-harmonic over volume (GPa) | 48.5 | ±0.7 | the fit's range |
| Cp (J/(g K)) | 0.460 | ±0.001 | supercell, mesh and strain; the expansion's bar |
| Debye temperature of the hot limit, from the mean square frequency (K) | 1665 | not calculated | nothing |

Linear expansion of S8 at 300 K, to first order (10⁻⁶/K)
| Run | Along a | Along b | Along c | Least principal value | Middle | Greatest |
| --- | --- | --- | --- | --- | --- | --- |
| Main | 9.1 | 13.3 | 15.0 | 7.1 | 13.3 | 17.3 |
| Repeated with other settings | 9.3 | 13.5 | 14.9 | 7.3 | 13.5 | 17.3 |

Against temperature
| T (K) | Volume expansion, first order (10⁻⁶/K) | Volume expansion, quasi-harmonic over volume (10⁻⁶/K) | Cp, first order (J/(g K)) | Bulk modulus, quasi-harmonic over volume (GPa) |
| --- | --- | --- | --- | --- |
| 100 | 21.3 | 21.7 | 0.260 | 50.9 |
| 200 | 33.1 | 34.6 | 0.400 | 49.8 |
| 300 | 37.8 | 40.5 | 0.460 | 48.5 |
| 400 | 40.0 | 44.2 | 0.490 | 47.2 |
| 600 | 41.9 | 49.3 | 0.519 | 44.6 |
| 900 | 42.9 | 56.3 | 0.544 | 40.5 |

Sources of the error bar on the first-order volume expansion of S8, added in quadrature
| Source | Arithmetic | Change (10⁻⁶/K) |
| --- | --- | --- |
| supercell, mesh and strain | 38.10 − 37.78 | 0.32 |
| the two theories | 40.51 − 37.78 | 2.73 |

Limits and warnings
No bar covers anharmonicity beyond the quasi-harmonic level or the functional's error.
In S8 55% of the rms force at 100 K isn't harmonic, so its values at that temperature and above are rough.
No separate long-range electric term is added to the phonons, so the splitting of longitudinal from transverse optical modes is missing at Γ and rough near it.
Values above room temperature assume that the phase survives.

Wall time and hardware
The relaxation and the phonons at rest, under strain and at each volume, with their tests, in the learned potential, for S8 (20 atoms in the cell): 10 s on one H100 and 20 CPU cores, both shared with up to five other calculations.
